# Inelastic neutron scattering: K12Mg4Zn3Sn5F36, polymorph S60

The nominal charges in K12Mg4Zn3Sn5F36 are K +1, Mg +2, Zn +2, Sn +2 and F -1.

Inelastic neutron scattering of polymorph S60: peaks of a powder's coherent one-phonon spectrum at 20 K, from the learned potential's phonons, averaged over Q from 2 to 10 1/Å
A peak is a bin, 0.93 meV wide, that stands over three combined standard errors above the dip between it and any higher one. The search starts after the first bin that lies wholly above 0.1 THz, and at most the ten highest are listed.
| Energy (meV) | THz | S (fm² per meV and atom) | Standard error of S over ten batches of directions |
| --- | --- | --- | --- |
| 5.1 | 1.24 | 0.1334 | ±0.0032 |
| 7.0 | 1.68 | 0.1255 | ±0.0024 |
| 13.5 | 3.26 | 0.1414 | ±0.0016 |
| 16.3 | 3.93 | 0.1339 | ±0.0016 |
| 25.5 | 6.18 | 0.0924 | ±0.0010 |
| 30.2 | 7.30 | 0.0524 | ±0.0006 |
| 33.0 | 7.97 | 0.0502 | ±0.0006 |
| 34.8 | 8.42 | 0.0481 | ±0.0009 |
| 38.5 | 9.32 | 0.0285 | ±0.0007 |
| 42.3 | 10.22 | 0.0309 | ±0.0006 |

Limits and warnings
The bars cover the sampling alone. Incoherent scattering, absorption, scattering by several phonons and the modes' widths are left out, as is which Q and E an instrument can reach.
In S60 49% of the rms force at 600 K isn't harmonic, so its values at that temperature and above are rough.
For K in S60 44% of the rms force isn't harmonic at 300 K, so that element's motion is rough from there.
No separate long-range electric term is added to the phonons, so the splitting of longitudinal from transverse optical modes is missing at Γ and rough near it.

Wall time and hardware
The phonons, the pair distributions and the neutron spectra together, in the learned potential, for S60 (60 atoms in the cell): 136 s on one H100 and 20 CPU cores, both shared with up to five other calculations.
